# Phonons of CaCu2P2O8 in DFT: CaCu5P4O16

Calculated with VASP (r²SCAN+rVV10) and phonopy.

## The displacements

| Run | Atom | Displacement (Å) | Energy above the undisplaced cell (meV) | Restoring force over displacement (eV/Å²) | Electronic steps |
| --- | --- | --- | --- | --- | --- |
| 1 | O 1 | −0.0000 0.0122 −0.0158 | 3.61 | 16.850 | 22 |
| 2 | O 1 | −0.0000 0.0122 0.0158 | 3.32 | 16.226 | 21 |
| 3 | O 1 | 0.0172 0.0102 0.0000 | 6.20 | 30.037 | 21 |
| 4 | O 25 | −0.0000 0.0122 −0.0158 | 2.50 | 11.152 | 21 |
| 5 | O 25 | −0.0000 0.0122 0.0158 | 8.49 | 41.045 | 21 |
| 6 | O 25 | 0.0172 0.0102 0.0000 | 2.97 | 13.233 | 21 |
| 7 | P 49 | −0.0000 0.0122 −0.0158 | 12.19 | 60.050 | 22 |
| 8 | P 49 | 0.0172 0.0102 0.0000 | 12.40 | 60.820 | 22 |
| 9 | Ca 61 | 0.0115 0.0137 −0.0089 | 1.83 | 7.926 | 22 |
| 10 | Cu 67 | −0.0000 0.0122 −0.0158 | 2.74 | 12.557 | 21 |
| 11 | Cu 67 | −0.0000 0.0122 0.0158 | 3.90 | 18.092 | 21 |
| 12 | Cu 67 | 0.0172 0.0102 0.0000 | 3.94 | 18.444 | 21 |
| 13 | O 1 | 0.0000 −0.0122 0.0158 | 3.64 | 16.991 | 23 |
| 14 | O 1 | 0.0000 −0.0122 −0.0158 | 3.61 | 16.038 | 21 |
| 15 | O 1 | −0.0172 −0.0102 0.0000 | 6.43 | 30.713 | 22 |
| 16 | O 25 | 0.0000 −0.0122 0.0158 | 2.49 | 11.375 | 21 |
| 17 | O 25 | 0.0000 −0.0122 −0.0158 | 9.18 | 44.939 | 21 |
| 18 | O 25 | −0.0172 −0.0102 0.0000 | 2.84 | 13.404 | 21 |
| 19 | P 49 | 0.0000 −0.0122 0.0158 | 13.09 | 64.035 | 21 |
| 20 | Ca 61 | −0.0115 −0.0137 0.0089 | 1.83 | 7.991 | 22 |
| 21 | P 49 | −0.0172 −0.0102 0.0000 | 12.41 | 60.832 | 22 |
| 22 | Cu 67 | 0.0000 −0.0122 0.0158 | 2.75 | 12.557 | 21 |
| 23 | Cu 67 | 0.0000 −0.0122 −0.0158 | 3.89 | 18.093 | 21 |
| 24 | Cu 67 | −0.0172 −0.0102 0.0000 | 3.94 | 18.445 | 21 |

## The run that the report quotes

```
DAV:  16    -0.753127692850E+03   -0.16679E-02   -0.45998E-03 15520   0.297E-01    0.199E-01
DAV:  17    -0.753127586669E+03    0.10618E-03   -0.14317E-03 16472   0.184E-01    0.972E-02
DAV:  18    -0.753127634561E+03   -0.47893E-04   -0.35220E-04 19072   0.811E-02    0.721E-02
DAV:  19    -0.753127659255E+03   -0.24693E-04   -0.62711E-05 17664   0.380E-02    0.351E-02
DAV:  20    -0.753127673861E+03   -0.14606E-04   -0.31739E-05 16088   0.189E-02    0.223E-02
DAV:  21    -0.753127670240E+03    0.36215E-05   -0.29306E-06  9032   0.104E-02    0.126E-02
DAV:  22    -0.753127670445E+03   -0.20507E-06   -0.20528E-06  8168   0.617E-03
   1 F= -.75312767E+03 E0= -.75312767E+03  d E =-.301274E-12  mag=    12.0000
```

```
  FREE ENERGIE OF THE ION-ELECTRON SYSTEM (eV)
  ---------------------------------------------------
  free  energy   TOTEN  =      -753.12767044 eV

  energy  without entropy=     -753.12767044  energy(sigma->0) =     -753.12767044
 POSITION                                       TOTAL-FORCE (eV/Angst)
 -----------------------------------------------------------------------------------
      9.48227     14.73549     -1.63914        -0.370040     -0.056599      0.194949
      6.17960      8.84495     -1.63914         0.002733      0.008240      0.002541
      2.87692      8.84495      6.00341         0.006955      0.008151      0.004120
      9.48227      8.82665      1.63914        -0.002558     -0.005052     -0.005190
      6.17960      8.82665     -6.00341         0.004106     -0.016566     -0.012967
      2.87692      8.82665      1.63914         0.009680     -0.009470      0.002765
      7.03110      8.84495      1.63914        -0.003418      0.009445     -0.002998
      3.72843      8.84495     -6.00341         0.008838      0.004978     -0.010969
      0.42576      8.84495      1.63914         0.003326     -0.002134      0.004498
      3.72842      8.82665     -1.63914         0.006014     -0.005914      0.004240
      0.42575      2.93611     -1.63914         0.002088     -0.005715      0.005834
      7.03110      8.82665      6.00341        -0.402264     -0.066855     -0.215865
      2.07709      5.88138      5.46041         0.018636     -0.000884     -0.012814
      8.68243     11.77191     -2.18214        -0.013526     -0.005951      0.005394
      5.37976      5.88138     -2.18214        -0.001760     -0.010994     -0.005512
      5.37976      5.89969      2.18214        -0.000541      0.008162      0.009239
      2.07709      5.89969     -5.46041         0.004559      0.007587      0.006103
      8.68243     11.79022      2.18214        -0.012646      0.017245     -0.009267
      1.22558      5.88138      2.18214         0.000306     -0.006309     -0.001088
      7.83093     11.77191     -5.46041        -0.011820      0.002878      0.017505
      4.52825     11.77191      2.18214         0.005400     -0.006896      0.002042
      1.22559      5.89969     -2.18214        -0.001055      0.002980     -0.002814
      7.83093     11.79022      5.46041        -0.012509      0.008022     -0.013666
      4.52826     11.79022     -2.18214         0.019297      0.012988      0.004456
      1.66034      4.21480      0.17099        -0.005639      0.005188      0.004079
      8.26569     15.99587      0.17099        -0.103784     -0.225061     -0.117635
      4.96302     10.10533      0.17099        -0.003120      0.006899      0.005125
      1.66035      7.56627     -0.17099         0.001934     -0.012978      0.000068
      8.26570      7.56627     -0.17099        -0.006629      0.002814     -0.002683
      4.96302     13.45680     -0.17099         0.009825     -0.003582     -0.013769
      1.64233     10.10533     -0.17099         0.021364      0.001861      0.006368
      8.24768     10.10533     -0.17099         0.005155      0.008310     -0.004643
      4.94500      4.21480     -0.17099         0.013819     -0.007581     -0.007396
      4.94500      7.56627      0.17099         0.006466     -0.001231      0.003472
      1.64232      1.67573      0.17099         0.009030      0.000442      0.002408
      8.24767     13.45680      0.17099        -0.087804     -0.240529      0.132350
      3.29367     10.51153     -3.99227         0.011092     -0.003495     -0.004727
      9.89901     10.51153     -3.99227         0.006438      0.001855      0.005573
      6.59634     10.51153      3.65028         0.004914     -0.007747      0.001392
      6.59633      7.16007      3.99227         0.001838      0.017378      0.025310
      3.29366      7.16007     -3.65028         0.009571      0.000899      0.000986
      9.89901     13.05060      3.99227         0.003521      0.005034      0.000834
      0.00901      4.62100      3.99227        -0.009935      0.011850     -0.017852
      6.61435     10.51153     -3.65028        -0.008335     -0.000453      0.006484
      3.31168     10.51153      3.99227        -0.002223     -0.004585      0.006320
      0.00901      7.16007     -3.99227        -0.007215     -0.001291     -0.008933
      6.61436      7.16007     -3.99227        -0.005814      0.008177     -0.012897
      3.31169      7.16007      3.65028        -0.001092      0.002966     -0.002855
      8.23949     14.71611     -0.70158         1.027019      0.653291      0.010771
      4.95401      8.83580     -0.70158        -0.007515     -0.004744     -0.012765
      1.65134      2.94527     -0.70158        -0.007554     -0.004729     -0.010456
      8.25668      8.83580      0.70158         0.003877     -0.009185      0.011716
      4.95401      8.83580     -6.94097        -0.029940      0.014317      0.034593
      1.65134      8.83580      0.70158        -0.029497      0.014096     -0.010857
      3.30267      5.89053      4.52285        -0.027712      0.001703      0.011564
     -0.00000      5.89053     -3.11969         0.013715      0.004814      0.000913
      6.60535     11.78107      4.52285         0.013633      0.004913      0.022164
     -0.00000      5.89054      3.11969         0.012063     -0.016221      0.012472
      6.60535     11.78107     -4.52285         0.012184     -0.016298     -0.035940
      3.30267      5.89054     -4.52285        -0.009193      0.004431     -0.011690
      8.25668      8.83580      3.82127         0.041792      0.007195     -0.000041
      4.95401      8.83580     -3.82127        -0.004698      0.000637      0.005728
      1.65134      8.83580      3.82127        -0.004730      0.000668     -0.005720
     -0.00000      5.89053      0.00000         0.019909     -0.000388     -0.005907
      6.60535      5.89053     -0.00000         0.019912     -0.000363      0.005952
      3.30267     11.78107     -0.00000        -0.013990     -0.010072      0.000034
      2.47700      7.36317     -1.91064        -0.010077      0.005152      0.005337
      9.08235      7.36317     -1.91064         0.001767     -0.004605      0.001316
      5.77968     13.25370     -1.91064        -0.052781     -0.034734     -0.029625
      2.47700      4.41790      1.91064        -0.004485      0.002986      0.002426
      9.08235     10.30843     -5.73191        -0.009065     -0.016216     -0.035319
      5.77968     10.30843      1.91064        -0.002210     -0.003104     -0.002961
      0.82567      7.36317     -5.73191        -0.002243     -0.003116      0.002987
      7.43101     13.25370      1.91064        -0.008547     -0.016276      0.035646
      4.12834      7.36317      1.91064        -0.004478      0.002982     -0.002384
      0.82567     10.30843     -1.91064        -0.052034     -0.034136      0.028868
      7.43101     10.30843     -1.91064         0.001354     -0.004487     -0.001382
      4.12834      4.41790     -1.91064        -0.009656      0.005011     -0.005358
 -----------------------------------------------------------------------------------
    total drift:                               -0.000120      0.000023      0.000030
```

## Frequencies at the wave vectors that the supercell holds, in THz

(0.333, 0.333, 0.333): 2.06 2.48 3.06 3.20 3.65 3.90 4.00 4.02 4.03 4.08 4.41 5.00 5.10 5.18 5.39 5.69 5.83 5.91 6.04 6.07 6.16 6.42 7.06 7.09 7.15 7.39 7.45 8.10 8.15 8.21 8.70 8.87 8.97 8.98 9.48 9.88 10.17 10.47 11.22 11.68 12.10 12.17 12.48 12.96 13.19 13.31 14.73 14.77 14.89 15.49 15.97 16.09 16.86 16.88 17.53 18.05 18.12 18.13 18.73 18.75 19.11 19.21 28.46 28.64 28.69 28.82 29.79 29.88 29.92 29.97 30.25 30.49 30.50 30.54 31.33 32.03 33.56 33.57
